# A comparison of methods: Si3Sn2Se9O

The nominal charges in Si3Sn2Se9O are Si +4, Sn +4, Se -2 and O -2.

VASP's OUTCAR for polymorph F2, relaxed in r2SCAN+D3(BJ)
  FREE ENERGIE OF THE ION-ELECTRON SYSTEM (eV)
  ---------------------------------------------------
  free  energy   TOTEN  =      -891.51433620 eV
  energy  without entropy=     -891.51433620  energy(sigma->0) =     -891.51433620
 Edisp (eV)   -7.95109
  in kB      -0.35209    -0.47796    -0.43167     0.00000     0.00000     0.04172
  external pressure =       -0.42 kB  Pullay stress =        0.00 kB
 VOLUME and BASIS-vectors are now :
 -----------------------------------------------------------------------------
  energy-cutoff  :      600.00
  volume of cell :     1608.08
      direct lattice vectors                 reciprocal lattice vectors
     0.000000000 -9.374080011 -0.000000000    -0.054033529 -0.106677135 -0.000297520
    -9.253509098  4.687040006 -0.000822286    -0.108067059  0.000000000 -0.000595040
     0.102076565 -0.000000000-18.538432379     0.000004793  0.000000000 -0.053941967
  length of vectors
     9.374080011 10.372838344 18.538713405     0.119581445  0.108068697  0.053941967

VASP's OUTCAR for polymorph F2, relaxed in r2SCAN+D4
  FREE ENERGIE OF THE ION-ELECTRON SYSTEM (eV)
  ---------------------------------------------------
  free  energy   TOTEN  =      -890.31944343 eV
  energy  without entropy=     -890.31944343  energy(sigma->0) =     -890.31944343
  Edisp (eV):   -6.69553
  in kB      -0.39521    -0.50850    -0.48096     0.00000     0.00000     0.03628
  external pressure =       -0.46 kB  Pullay stress =        0.00 kB
 VOLUME and BASIS-vectors are now :
 -----------------------------------------------------------------------------
  energy-cutoff  :      600.00
  volume of cell :     1622.03
      direct lattice vectors                 reciprocal lattice vectors
     0.000000000 -9.378635083 -0.000000000    -0.053818185 -0.106625324 -0.000289408
    -9.290529177  4.689317542 -0.002014440    -0.107636370  0.000000000 -0.000578817
     0.100105898 -0.000000000-18.615617798     0.000011648  0.000000000 -0.053718273
  length of vectors
     9.378635083 10.406903259 18.615886957     0.119438019  0.107637926  0.053718274

VASP's OUTCAR for polymorph F2, relaxed in r2SCAN+rVV10
  FREE ENERGIE OF THE ION-ELECTRON SYSTEM (eV)
  ---------------------------------------------------
  free  energy   TOTEN  =      -872.32033990 eV
  energy  without entropy=     -872.32033990  energy(sigma->0) =     -872.32033990
  in kB      -0.79522    -0.61881    -0.64308     0.00000     0.00000    -0.03449
  external pressure =       -0.69 kB  Pullay stress =        0.00 kB
 VOLUME and BASIS-vectors are now :
 -----------------------------------------------------------------------------
  energy-cutoff  :      600.00
  volume of cell :     1609.95
      direct lattice vectors                 reciprocal lattice vectors
     0.000000000 -9.375530321 -0.000000000    -0.053975448 -0.106660633 -0.000292786
    -9.263479878  4.687765161  0.001639178    -0.107950897 -0.000000000 -0.000585572
     0.100553611 -0.000000000-18.537187692    -0.000009546 -0.000000000 -0.053945667
  length of vectors
     9.375530321 10.382061661 18.537460412     0.119540476  0.107952485  0.053945668

VASP's OUTCAR for polymorph F1, relaxed in r2SCAN+D3(BJ)
  FREE ENERGIE OF THE ION-ELECTRON SYSTEM (eV)
  ---------------------------------------------------
  free  energy   TOTEN  =      -668.36708854 eV
  energy  without entropy=     -668.36708854  energy(sigma->0) =     -668.36708854
 Edisp (eV)   -5.87801
  in kB      -0.07226     0.08714    -0.09160     0.03784     0.13277    -0.06012
  external pressure =       -0.03 kB  Pullay stress =        0.00 kB
 VOLUME and BASIS-vectors are now :
 -----------------------------------------------------------------------------
  energy-cutoff  :      600.00
  volume of cell :     1223.90
      direct lattice vectors                 reciprocal lattice vectors
     4.783103401  0.000667751  0.000483758     0.209063151  0.029773523  0.019536808
    -2.186290932 15.351284058  0.000565842    -0.000012036  0.065138344  0.029094651
    -0.497327007 -7.444824982 16.667585378    -0.000006067 -0.000003076  0.059995138
  length of vectors
     4.783103472 15.506185559 18.261466411     0.212074399  0.071340751  0.059995138

VASP's OUTCAR for polymorph F1, relaxed in r2SCAN+D4
  FREE ENERGIE OF THE ION-ELECTRON SYSTEM (eV)
  ---------------------------------------------------
  free  energy   TOTEN  =      -667.47038505 eV
  energy  without entropy=     -667.47038505  energy(sigma->0) =     -667.47038505
  Edisp (eV):   -4.90625
  in kB      -0.36103    -0.29288    -0.48345     0.03347     0.12578    -0.03673
  external pressure =       -0.38 kB  Pullay stress =        0.00 kB
 VOLUME and BASIS-vectors are now :
 -----------------------------------------------------------------------------
  energy-cutoff  :      600.00
  volume of cell :     1241.25
      direct lattice vectors                 reciprocal lattice vectors
     4.801973299 -0.000181243  0.002465292     0.208238882  0.029813940  0.019410752
    -2.197657943 15.387716303 -0.058246864    -0.000012489  0.065095315  0.029112142
    -0.491039193 -7.525089962 16.826036786    -0.000030554  0.000220973  0.059529636
  length of vectors
     4.801973936 15.543966873 18.438644537     0.211255959  0.071308604  0.059530054

VASP's OUTCAR for polymorph F1, relaxed in r2SCAN+rVV10
  FREE ENERGIE OF THE ION-ELECTRON SYSTEM (eV)
  ---------------------------------------------------
  free  energy   TOTEN  =      -653.98375459 eV
  energy  without entropy=     -653.98375459  energy(sigma->0) =     -653.98375459
  in kB      -0.29872    -0.01341    -0.19983     0.02876     0.14523    -0.04256
  external pressure =       -0.17 kB  Pullay stress =        0.00 kB
 VOLUME and BASIS-vectors are now :
 -----------------------------------------------------------------------------
  energy-cutoff  :      600.00
  volume of cell :     1226.01
      direct lattice vectors                 reciprocal lattice vectors
     4.775943400 -0.002106105  0.000723282     0.209392876  0.029725135  0.019465728
    -2.178377009 15.377152919 -0.048871447     0.000024351  0.065126671  0.028845712
    -0.503025737 -7.404617999 16.718269000    -0.000008988  0.000189095  0.059898286
  length of vectors
     4.775943919 15.530761304 18.291580603     0.212386146  0.071228919  0.059898585

VASP's OUTCAR for polymorph F1-6, relaxed in r2SCAN+D3(BJ)
  FREE ENERGIE OF THE ION-ELECTRON SYSTEM (eV)
  ---------------------------------------------------
  free  energy   TOTEN  =      -668.30303952 eV
  energy  without entropy=     -668.30303952  energy(sigma->0) =     -668.30303952
 Edisp (eV)   -5.84955
  in kB      -0.40922    -0.07826    -0.13468     0.07331    -0.06970     0.02377
  external pressure =       -0.21 kB  Pullay stress =        0.00 kB
 VOLUME and BASIS-vectors are now :
 -----------------------------------------------------------------------------
  energy-cutoff  :      600.00
  volume of cell :     1229.14
      direct lattice vectors                 reciprocal lattice vectors
     4.787272004  0.001816288  0.002968362     0.208851847  0.030370859  0.038485433
    -2.255331968 15.510191284 -0.000716675    -0.000042774  0.064468882  0.029537359
    -1.947002577 -7.584497578 16.551270062    -0.000037458 -0.000002655  0.060412701
  length of vectors
     4.787273269 15.673307132 18.310105494     0.214528813  0.070913286  0.060412713

VASP's OUTCAR for polymorph F1-6, relaxed in r2SCAN+D4
  FREE ENERGIE OF THE ION-ELECTRON SYSTEM (eV)
  ---------------------------------------------------
  free  energy   TOTEN  =      -667.41071361 eV
  energy  without entropy=     -667.41071361  energy(sigma->0) =     -667.41071361
  Edisp (eV):   -4.89236
  in kB      -0.32481    -0.06130    -0.11945     0.06634    -0.09226     0.02701
  external pressure =       -0.17 kB  Pullay stress =        0.00 kB
 VOLUME and BASIS-vectors are now :
 -----------------------------------------------------------------------------
  energy-cutoff  :      600.00
  volume of cell :     1244.11
      direct lattice vectors                 reciprocal lattice vectors
     4.803117178  0.002308928  0.002816791     0.208161258  0.030173256  0.038135140
    -2.261209043 15.539794380  0.047460613    -0.000047975  0.064254948  0.029136380
    -1.954785902 -7.547886842 16.642262879    -0.000035096 -0.000188350  0.059998436
  length of vectors
     4.803118559 15.703519612 18.378158162     0.213765815  0.070552316  0.059998742

VASP's OUTCAR for polymorph F1-6, relaxed in r2SCAN+rVV10
  FREE ENERGIE OF THE ION-ELECTRON SYSTEM (eV)
  ---------------------------------------------------
  free  energy   TOTEN  =      -653.92181096 eV
  energy  without entropy=     -653.92181096  energy(sigma->0) =     -653.92181096
  in kB      -0.53905    -0.53688    -0.93902     0.05904     0.14868     0.00147
  external pressure =       -0.67 kB  Pullay stress =        0.00 kB
 VOLUME and BASIS-vectors are now :
 -----------------------------------------------------------------------------
  energy-cutoff  :      600.00
  volume of cell :     1232.85
      direct lattice vectors                 reciprocal lattice vectors
     4.767855971 -0.002826378  0.004530101     0.209735139  0.030314817  0.021798167
    -2.242815024 15.557563898 -0.056316062     0.000009172  0.064389216  0.030520150
    -0.589739318 -7.891415332 16.648917149    -0.000057037  0.000209552  0.060161272
  length of vectors
     4.767858960 15.718498185 18.433900039     0.213032806  0.071256234  0.060161664

VASP's OUTCAR for polymorph F1-12, relaxed in r2SCAN+D3(BJ)
  FREE ENERGIE OF THE ION-ELECTRON SYSTEM (eV)
  ---------------------------------------------------
  free  energy   TOTEN  =      -668.32285130 eV
  energy  without entropy=     -668.32285130  energy(sigma->0) =     -668.32285130
 Edisp (eV)   -5.87572
  in kB       0.00627     0.06194    -0.15692     0.04427     0.09137    -0.09274
  external pressure =       -0.03 kB  Pullay stress =        0.00 kB
 VOLUME and BASIS-vectors are now :
 -----------------------------------------------------------------------------
  energy-cutoff  :      600.00
  volume of cell :     1224.67
      direct lattice vectors                 reciprocal lattice vectors
     4.801678538  0.000619723  0.000931599     0.208252657  0.030578713  0.020113013
    -2.259438635 15.388446500 -0.001232692    -0.000014191  0.064984130  0.029913825
    -0.480440101 -7.629620263 16.574189732    -0.000011706  0.000003114  0.060335869
  length of vectors
     4.801678668 15.553435316 18.252279127     0.211444461  0.071538621  0.060335870

VASP's OUTCAR for polymorph F1-12, relaxed in r2SCAN+D4
  FREE ENERGIE OF THE ION-ELECTRON SYSTEM (eV)
  ---------------------------------------------------
  free  energy   TOTEN  =      -667.42670647 eV
  energy  without entropy=     -667.42670647  energy(sigma->0) =     -667.42670647
  Edisp (eV):   -4.91344
  in kB      -0.12165    -0.08475    -0.30556     0.03407     0.09517    -0.07345
  external pressure =       -0.17 kB  Pullay stress =        0.00 kB
 VOLUME and BASIS-vectors are now :
 -----------------------------------------------------------------------------
  energy-cutoff  :      600.00
  volume of cell :     1239.83
      direct lattice vectors                 reciprocal lattice vectors
     4.817558014  0.000688067  0.000432839     0.207567871  0.030580481  0.020094559
    -2.266697547 15.419419560 -0.051739138    -0.000011965  0.064951914  0.029917967
    -0.483872432 -7.699632579 16.715710576    -0.000005412  0.000200250  0.059916043
  length of vectors
     4.817558082 15.585220379 18.410145422     0.210768542  0.071511090  0.059916378

VASP's OUTCAR for polymorph F1-12, relaxed in r2SCAN+rVV10
  FREE ENERGIE OF THE ION-ELECTRON SYSTEM (eV)
  ---------------------------------------------------
  free  energy   TOTEN  =      -653.93790606 eV
  energy  without entropy=     -653.93790606  energy(sigma->0) =     -653.93790606
  in kB      -0.33746    -0.19202    -0.43227     0.03382     0.08886    -0.07170
  external pressure =       -0.32 kB  Pullay stress =        0.00 kB
 VOLUME and BASIS-vectors are now :
 -----------------------------------------------------------------------------
  energy-cutoff  :      600.00
  volume of cell :     1226.71
      direct lattice vectors                 reciprocal lattice vectors
     4.793622321 -0.000587321 -0.001763663     0.208621595  0.030592960  0.019939122
    -2.255769121 15.416650259 -0.052099266     0.000018866  0.064967865  0.029641456
    -0.476679478 -7.585352760 16.625808243     0.000022190  0.000206831  0.060242453
  length of vectors
     4.793622681 15.580895798 18.280653696     0.211793455  0.071410362  0.060242812

VASP's OUTCAR for polymorph F1-17, relaxed in r2SCAN+D3(BJ)
  FREE ENERGIE OF THE ION-ELECTRON SYSTEM (eV)
  ---------------------------------------------------
  free  energy   TOTEN  =      -668.27410982 eV
  energy  without entropy=     -668.27410982  energy(sigma->0) =     -668.27410982
 Edisp (eV)   -5.79361
  in kB      -0.25213     0.07704     0.00909     0.09304     0.11083     0.03453
  external pressure =       -0.06 kB  Pullay stress =        0.00 kB
 VOLUME and BASIS-vectors are now :
 -----------------------------------------------------------------------------
  energy-cutoff  :      600.00
  volume of cell :     1240.22
      direct lattice vectors                 reciprocal lattice vectors
     4.773174641  0.000146890  0.003554863     0.209491543  0.031767014  0.015643565
    -2.298127895 15.161776078 -0.013167439    -0.000022253  0.065975542  0.027152859
    -0.210250897 -7.055154539 17.142318628    -0.000043460  0.000044090  0.058352779
  length of vectors
     4.773175967 15.334960680 18.538567878     0.212463105  0.071344589  0.058352811

VASP's OUTCAR for polymorph F1-17, relaxed in r2SCAN+D4
  FREE ENERGIE OF THE ION-ELECTRON SYSTEM (eV)
  ---------------------------------------------------
  free  energy   TOTEN  =      -667.39571063 eV
  energy  without entropy=     -667.39571063  energy(sigma->0) =     -667.39571063
  Edisp (eV):   -4.84288
  in kB      -0.39823    -0.10074    -0.20113     0.09487     0.07723     0.02317
  external pressure =       -0.23 kB  Pullay stress =        0.00 kB
 VOLUME and BASIS-vectors are now :
 -----------------------------------------------------------------------------
  energy-cutoff  :      600.00
  volume of cell :     1257.13
      direct lattice vectors                 reciprocal lattice vectors
     4.794411119 -0.000792008  0.002996275     0.208571647  0.031807621  0.015676330
    -2.311356905 15.190969151 -0.070493075    -0.000006108  0.065953907  0.027206633
    -0.211872066 -7.133718728 17.293405340    -0.000036162  0.000263337  0.057933697
  length of vectors
     4.794412121 15.365965110 18.708198762     0.211564656  0.071345068  0.057934307

VASP's OUTCAR for polymorph F1-17, relaxed in r2SCAN+rVV10
  FREE ENERGIE OF THE ION-ELECTRON SYSTEM (eV)
  ---------------------------------------------------
  free  energy   TOTEN  =      -653.88867976 eV
  energy  without entropy=     -653.88867976  energy(sigma->0) =     -653.88867976
  in kB      -0.29571    -0.28958    -0.69069     0.06470     0.18904     0.08246
  external pressure =       -0.43 kB  Pullay stress =        0.00 kB
 VOLUME and BASIS-vectors are now :
 -----------------------------------------------------------------------------
  energy-cutoff  :      600.00
  volume of cell :     1242.89
      direct lattice vectors                 reciprocal lattice vectors
     4.751596633 -0.004006432  0.004400730     0.210467635  0.031595050  0.015742049
    -2.275327293 15.195597119 -0.077683442     0.000030923  0.065949415  0.026651512
    -0.243759889 -6.971127611 17.250402974    -0.000053553  0.000288929  0.058085664
  length of vectors
     4.751600359 15.365198365 18.607322263     0.213407321  0.071131072  0.058086407

VASP's OUTCAR for polymorph F3, relaxed in r2SCAN+D3(BJ)
  FREE ENERGIE OF THE ION-ELECTRON SYSTEM (eV)
  ---------------------------------------------------
  free  energy   TOTEN  =      -445.43023763 eV
  energy  without entropy=     -445.43023763  energy(sigma->0) =     -445.43023763
 Edisp (eV)   -3.99178
  in kB      -0.50367    -0.66089     0.11145    -0.00657    -0.01943     0.22175
  external pressure =       -0.35 kB  Pullay stress =        0.00 kB
 VOLUME and BASIS-vectors are now :
 -----------------------------------------------------------------------------
  energy-cutoff  :      600.00
  volume of cell :      800.50
      direct lattice vectors                 reciprocal lattice vectors
     4.769354036 -0.003240519 -0.002249168     0.209690646  0.001535620  0.037325492
    -0.088929317 12.309397357 -0.006829525     0.000071760  0.081258734  0.035092363
    -2.384786814 -5.888343400 13.639732961     0.000034614  0.000040940  0.073338944
  length of vectors
     4.769355667 12.309720482 15.046664461     0.212992294  0.088512490  0.073338964

VASP's OUTCAR for polymorph F3, relaxed in r2SCAN+D4
  FREE ENERGIE OF THE ION-ELECTRON SYSTEM (eV)
  ---------------------------------------------------
  free  energy   TOTEN  =      -444.81627676 eV
  energy  without entropy=     -444.81627676  energy(sigma->0) =     -444.81627676
  Edisp (eV):   -3.34071
  in kB      -0.46154    -0.68063     0.09045    -0.00448    -0.02994     0.21174
  external pressure =       -0.35 kB  Pullay stress =        0.00 kB
 VOLUME and BASIS-vectors are now :
 -----------------------------------------------------------------------------
  energy-cutoff  :      600.00
  volume of cell :      809.28
      direct lattice vectors                 reciprocal lattice vectors
     4.781926659 -0.004352494 -0.002348609     0.209140481  0.001564246  0.037313140
    -0.092025907 12.406373327 -0.004295320     0.000090596  0.080616543  0.035060214
    -2.389974645 -5.931313021 13.644482408     0.000036028  0.000025648  0.073307158
  length of vectors
     4.781929216 12.406715373 15.068654656     0.212448719  0.087910488  0.073307171

VASP's OUTCAR for polymorph F3, relaxed in r2SCAN+rVV10
  FREE ENERGIE OF THE ION-ELECTRON SYSTEM (eV)
  ---------------------------------------------------
  free  energy   TOTEN  =      -435.85423116 eV
  energy  without entropy=     -435.85423116  energy(sigma->0) =     -435.85423116
  in kB      -0.57998    -1.10214    -0.25005     0.18350     0.06492    -0.11542
  external pressure =       -0.64 kB  Pullay stress =        0.00 kB
 VOLUME and BASIS-vectors are now :
 -----------------------------------------------------------------------------
  energy-cutoff  :      600.00
  volume of cell :      802.03
      direct lattice vectors                 reciprocal lattice vectors
     4.754708499  0.009432895  0.000752987     0.210325614 -0.001049800 -0.035966231
     0.055814271 12.333205285 -0.033593499    -0.000155102  0.080986853 -0.035160658
     2.365759503  5.935657891 13.661386091    -0.000011974  0.000199205  0.073114537
  length of vectors
     4.754717915 12.333377329 15.081854082     0.213381198  0.088290239  0.073114809

VASP's OUTCAR for polymorph S402, relaxed in r2SCAN+D3(BJ)
  FREE ENERGIE OF THE ION-ELECTRON SYSTEM (eV)
  ---------------------------------------------------
  free  energy   TOTEN  =      -445.23488959 eV
  energy  without entropy=     -445.23488959  energy(sigma->0) =     -445.23488959
 Edisp (eV)   -3.90475
  in kB      -0.87202    -0.17064     0.14785     0.00000     0.00000    -0.54787
  external pressure =       -0.30 kB  Pullay stress =        0.00 kB
 VOLUME and BASIS-vectors are now :
 -----------------------------------------------------------------------------
  energy-cutoff  :      600.00
  volume of cell :      818.57
      direct lattice vectors                 reciprocal lattice vectors
     5.006126330 -0.000000000 -0.008075820     0.199805421  0.000000000  0.031102865
    -0.000000000 12.018080042  0.000000000     0.000000000  0.083207966  0.000000000
    -2.118455939  0.000000000 13.609002828     0.000118568  0.000000000  0.073499226
  length of vectors
     5.006132844 12.018080042 13.772901420     0.202211757  0.083207966  0.073499322

VASP's OUTCAR for polymorph S402, relaxed in r2SCAN+D4
  FREE ENERGIE OF THE ION-ELECTRON SYSTEM (eV)
  ---------------------------------------------------
  free  energy   TOTEN  =      -444.63983772 eV
  energy  without entropy=     -444.63983772  energy(sigma->0) =     -444.63983772
  Edisp (eV):   -3.26257
  in kB      -1.13783    -0.48451    -0.14979     0.00000     0.00000    -0.53372
  external pressure =       -0.59 kB  Pullay stress =        0.00 kB
 VOLUME and BASIS-vectors are now :
 -----------------------------------------------------------------------------
  energy-cutoff  :      600.00
  volume of cell :      830.48
      direct lattice vectors                 reciprocal lattice vectors
     5.015440222  0.000000000 -0.011181854     0.199453861  0.000000000  0.031203699
     0.000000000 12.161455619  0.000000000     0.000000000  0.082226999  0.000000000
    -2.130825976  0.000000000 13.620227218     0.000163746  0.000000000  0.073445832
  length of vectors
     5.015452686 12.161455619 13.785898912     0.201879948  0.082226999  0.073446014

VASP's OUTCAR for polymorph S402, relaxed in r2SCAN+rVV10
  FREE ENERGIE OF THE ION-ELECTRON SYSTEM (eV)
  ---------------------------------------------------
  free  energy   TOTEN  =      -435.64175562 eV
  energy  without entropy=     -435.64175562  energy(sigma->0) =     -435.64175562
  in kB      -0.96577    -0.45265    -0.08036     0.00047    -0.01923     0.40865
  external pressure =       -0.50 kB  Pullay stress =        0.00 kB
 VOLUME and BASIS-vectors are now :
 -----------------------------------------------------------------------------
  energy-cutoff  :      600.00
  volume of cell :      819.57
      direct lattice vectors                 reciprocal lattice vectors
     5.000716085 -0.000900105 -0.013232357     0.199888678 -0.000109601 -0.031239535
     0.005757486 12.018817743 -0.005327040     0.000014819  0.083202826 -0.000059392
     2.130252012  0.009350408 13.630556111     0.000194055  0.000032411  0.073334228
  length of vectors
     5.000733673 12.018820303 13.796018301     0.202315111  0.083202848  0.073334492

VASP's OUTCAR for polymorph S405, relaxed in r2SCAN+D3(BJ)
  FREE ENERGIE OF THE ION-ELECTRON SYSTEM (eV)
  ---------------------------------------------------
  free  energy   TOTEN  =      -445.23528415 eV
  energy  without entropy=     -445.23528415  energy(sigma->0) =     -445.23528415
 Edisp (eV)   -3.83778
  in kB       0.15550    -0.00561     0.19613     0.10966    -0.04328     0.15643
  external pressure =        0.12 kB  Pullay stress =        0.00 kB
 VOLUME and BASIS-vectors are now :
 -----------------------------------------------------------------------------
  energy-cutoff  :      600.00
  volume of cell :      831.98
      direct lattice vectors                 reciprocal lattice vectors
     4.864444153  0.000264961  0.001715844     0.205559984  0.011493624  0.036071356
    -0.698999588 12.453439718  0.015280393    -0.000016212  0.080257003  0.033566775
    -2.087590887 -5.741157062 13.725900792    -0.000025679 -0.000090783  0.072813086
  length of vectors
     4.864444462 12.473050739 15.023956625     0.209017112  0.086993765  0.072813147

VASP's OUTCAR for polymorph S405, relaxed in r2SCAN+D4
  FREE ENERGIE OF THE ION-ELECTRON SYSTEM (eV)
  ---------------------------------------------------
  free  energy   TOTEN  =      -444.65838937 eV
  energy  without entropy=     -444.65838937  energy(sigma->0) =     -444.65838937
  Edisp (eV):   -3.20716
  in kB      -0.23559    -0.48183    -0.19925     0.05646    -0.04231     0.10317
  external pressure =       -0.31 kB  Pullay stress =        0.00 kB
 VOLUME and BASIS-vectors are now :
 -----------------------------------------------------------------------------
  energy-cutoff  :      600.00
  volume of cell :      844.98
      direct lattice vectors                 reciprocal lattice vectors
     4.889531156 -0.006383686  0.000766318     0.204528135  0.011650268  0.036126830
    -0.719692121 12.589151407  0.014678915     0.000098399  0.079399936  0.033586066
    -2.093170426 -5.801418337 13.721113251    -0.000011528 -0.000085593  0.072842436
  length of vectors
     4.889535383 12.609714722 15.043495804     0.208020755  0.086211271  0.072842487

VASP's OUTCAR for polymorph S405, relaxed in r2SCAN+rVV10
  FREE ENERGIE OF THE ION-ELECTRON SYSTEM (eV)
  ---------------------------------------------------
  free  energy   TOTEN  =      -435.63633369 eV
  energy  without entropy=     -435.63633369  energy(sigma->0) =     -435.63633369
  in kB      -0.72955    -1.05274    -0.70226     0.07609     0.11409     0.10327
  external pressure =       -0.83 kB  Pullay stress =        0.00 kB
 VOLUME and BASIS-vectors are now :
 -----------------------------------------------------------------------------
  energy-cutoff  :      600.00
  volume of cell :      834.57
      direct lattice vectors                 reciprocal lattice vectors
     4.858408574 -0.014644763 -0.001657449     0.205873813  0.010883437  0.036025706
    -0.661179400 12.486103101  0.006323616     0.000252880  0.080085392  0.033642394
    -2.102267810 -5.772691214 13.757637581     0.000024686 -0.000035500  0.072675775
  length of vectors
     4.858430929 12.503598235 15.067052983     0.209285278  0.086865094  0.072675788

VASP's OUTCAR for SiO2, relaxed in r2SCAN+D3(BJ)
  FREE ENERGIE OF THE ION-ELECTRON SYSTEM (eV)
  ---------------------------------------------------
  free  energy   TOTEN  =       -90.21627325 eV
  energy  without entropy=      -90.21627325  energy(sigma->0) =      -90.21627325
 Edisp (eV)   -0.64132
  in kB      -2.06308    -2.06308    -2.00032    -0.00000     0.00000     0.00000
  external pressure =       -2.04 kB  Pullay stress =        0.00 kB
 VOLUME and BASIS-vectors are now :
 -----------------------------------------------------------------------------
  energy-cutoff  :      600.00
  volume of cell :      110.76
      direct lattice vectors                 reciprocal lattice vectors
     4.875221043  0.000000000  0.000000000     0.205118905  0.118425455  0.000000000
    -2.437610521  4.222065272  0.000000000    -0.000000000  0.236850910  0.000000000
     0.000000000  0.000000000  5.381060982     0.000000000  0.000000000  0.185836957
  length of vectors
     4.875221043  4.875221043  5.381060982     0.236850910  0.236850910  0.185836957

VASP's OUTCAR for SiO2, relaxed in r2SCAN+D4
  FREE ENERGIE OF THE ION-ELECTRON SYSTEM (eV)
  ---------------------------------------------------
  free  energy   TOTEN  =       -90.22586633 eV
  energy  without entropy=      -90.22586633  energy(sigma->0) =      -90.22586633
  Edisp (eV):   -0.64899
  in kB      -2.08244    -2.08244    -2.01655     0.00000     0.00000     0.00000
  external pressure =       -2.06 kB  Pullay stress =        0.00 kB
 VOLUME and BASIS-vectors are now :
 -----------------------------------------------------------------------------
  energy-cutoff  :      600.00
  volume of cell :      111.12
      direct lattice vectors                 reciprocal lattice vectors
     4.881030288  0.000000000  0.000000000     0.204874779  0.118284509 -0.000000000
    -2.440515144  4.227096226  0.000000000    -0.000000000  0.236569017  0.000000000
     0.000000000  0.000000000  5.385772036     0.000000000 -0.000000000  0.185674402
  length of vectors
     4.881030288  4.881030288  5.385772036     0.236569017  0.236569017  0.185674402

VASP's OUTCAR for SiO2, relaxed in r2SCAN+rVV10
  FREE ENERGIE OF THE ION-ELECTRON SYSTEM (eV)
  ---------------------------------------------------
  free  energy   TOTEN  =       -88.09428327 eV
  energy  without entropy=      -88.09428327  energy(sigma->0) =      -88.09428327
  in kB      -1.76929    -1.76929    -1.69201     0.00000    -0.00000     0.00000
  external pressure =       -1.74 kB  Pullay stress =        0.00 kB
 VOLUME and BASIS-vectors are now :
 -----------------------------------------------------------------------------
  energy-cutoff  :      600.00
  volume of cell :      110.12
      direct lattice vectors                 reciprocal lattice vectors
     4.864344387 -0.000000000  0.000000000     0.205577550  0.118690254 -0.000000000
    -2.432172193  4.212645812  0.000000000     0.000000000  0.237380507 -0.000000000
     0.000000000  0.000000000  5.374076401    -0.000000000 -0.000000000  0.186078486
  length of vectors
     4.864344387  4.864344387  5.374076401     0.237380507  0.237380507  0.186078486

VASP's OUTCAR for SnSe2, relaxed in r2SCAN+D3(BJ)
  FREE ENERGIE OF THE ION-ELECTRON SYSTEM (eV)
  ---------------------------------------------------
  free  energy   TOTEN  =       -55.14061805 eV
  energy  without entropy=      -55.14061805  energy(sigma->0) =      -55.14061805
 Edisp (eV)   -0.49384
  in kB      -2.51254    -2.51254     0.03136     0.00000    -0.00000     0.00000
  external pressure =       -1.66 kB  Pullay stress =        0.00 kB
 VOLUME and BASIS-vectors are now :
 -----------------------------------------------------------------------------
  energy-cutoff  :      600.00
  volume of cell :       79.40
      direct lattice vectors                 reciprocal lattice vectors
     3.832538502 -0.000000000  0.000000000     0.260923667  0.150644349  0.000000000
    -1.916269251  3.319075704  0.000000000     0.000000000  0.301288699  0.000000000
     0.000000000  0.000000000  6.241731384     0.000000000  0.000000000  0.160211957
  length of vectors
     3.832538502  3.832538502  6.241731384     0.301288699  0.301288699  0.160211957

VASP's OUTCAR for SnSe2, relaxed in r2SCAN+D4
  FREE ENERGIE OF THE ION-ELECTRON SYSTEM (eV)
  ---------------------------------------------------
  free  energy   TOTEN  =       -55.04987830 eV
  energy  without entropy=      -55.04987830  energy(sigma->0) =      -55.04987830
  Edisp (eV):   -0.39873
  in kB      -2.63221    -2.63221     0.13609     0.00000     0.00000     0.00000
  external pressure =       -1.71 kB  Pullay stress =        0.00 kB
 VOLUME and BASIS-vectors are now :
 -----------------------------------------------------------------------------
  energy-cutoff  :      600.00
  volume of cell :       80.30
      direct lattice vectors                 reciprocal lattice vectors
     3.837359217 -0.000000000  0.000000000     0.260595879  0.150455101  0.000000000
    -1.918679608  3.323250565  0.000000000     0.000000000  0.300910202  0.000000000
     0.000000000  0.000000000  6.297160492     0.000000000  0.000000000  0.158801733
  length of vectors
     3.837359217  3.837359217  6.297160492     0.300910202  0.300910202  0.158801733

VASP's OUTCAR for SnSe2, relaxed in r2SCAN+rVV10
  FREE ENERGIE OF THE ION-ELECTRON SYSTEM (eV)
  ---------------------------------------------------
  free  energy   TOTEN  =       -53.95504221 eV
  energy  without entropy=      -53.95504221  energy(sigma->0) =      -53.95504221
  in kB      -2.22094    -2.22094     0.32130    -0.00000    -0.00000     0.00000
  external pressure =       -1.37 kB  Pullay stress =        0.00 kB
 VOLUME and BASIS-vectors are now :
 -----------------------------------------------------------------------------
  energy-cutoff  :      600.00
  volume of cell :       79.67
      direct lattice vectors                 reciprocal lattice vectors
     3.835919373 -0.000000000  0.000000000     0.260693696  0.150511576 -0.000000000
    -1.917959687  3.322003624  0.000000000     0.000000000  0.301023151 -0.000000000
     0.000000000  0.000000000  6.252110968    -0.000000000 -0.000000000  0.159945977
  length of vectors
     3.835919373  3.835919373  6.252110968     0.301023151  0.301023151  0.159945977

VASP's OUTCAR for SiSe2 (P2_1/c), relaxed in r2SCAN+D3(BJ)
  FREE ENERGIE OF THE ION-ELECTRON SYSTEM (eV)
  ---------------------------------------------------
  free  energy   TOTEN  =      -157.45485095 eV
  energy  without entropy=     -157.45485095  energy(sigma->0) =     -157.45485095
 Edisp (eV)   -1.64584
  in kB       0.13372    -0.32455     0.19350     0.00000     0.00000     0.06723
  external pressure =        0.00 kB  Pullay stress =        0.00 kB
 VOLUME and BASIS-vectors are now :
 -----------------------------------------------------------------------------
  energy-cutoff  :      600.00
  volume of cell :      319.41
      direct lattice vectors                 reciprocal lattice vectors
    -1.379067023  0.000000000  5.994829926    -0.000507516  0.000000000  0.166693653
     6.448059846 -0.000000000  0.019631772     0.154976865 -0.000000000  0.035651301
     0.000000000  8.257295963  0.000000000     0.000000000  0.121105021  0.000000000
  length of vectors
     6.151407294  6.448089731  8.257295963     0.166694426  0.159024665  0.121105021

VASP's OUTCAR for SiSe2 (P2_1/c), relaxed in r2SCAN+D4
  FREE ENERGIE OF THE ION-ELECTRON SYSTEM (eV)
  ---------------------------------------------------
  free  energy   TOTEN  =      -157.19973578 eV
  energy  without entropy=     -157.19973578  energy(sigma->0) =     -157.19973578
  Edisp (eV):   -1.37249
  in kB       0.09764    -0.36166     0.15735     0.00000     0.00000     0.06959
  external pressure =       -0.04 kB  Pullay stress =        0.00 kB
 VOLUME and BASIS-vectors are now :
 -----------------------------------------------------------------------------
  energy-cutoff  :      600.00
  volume of cell :      323.45
      direct lattice vectors                 reciprocal lattice vectors
    -1.378943918  0.000000000  6.004045767    -0.000726622  0.000000000  0.166387477
     6.484675211  0.000000000  0.028318883     0.154055214  0.000000000  0.035381726
     0.000000000  8.299287860  0.000000000     0.000000000  0.120492266  0.000000000
  length of vectors
     6.160361345  6.484737046  8.299287860     0.166389064  0.158066048  0.120492266

VASP's OUTCAR for SiSe2 (P2_1/c), relaxed in r2SCAN+rVV10
  FREE ENERGIE OF THE ION-ELECTRON SYSTEM (eV)
  ---------------------------------------------------
  free  energy   TOTEN  =      -154.15842696 eV
  energy  without entropy=     -154.15842696  energy(sigma->0) =     -154.15842696
  in kB       0.01045    -0.36882     0.43108     0.00000     0.00000     0.16718
  external pressure =        0.02 kB  Pullay stress =        0.00 kB
 VOLUME and BASIS-vectors are now :
 -----------------------------------------------------------------------------
  energy-cutoff  :      600.00
  volume of cell :      320.03
      direct lattice vectors                 reciprocal lattice vectors
    -1.447700674 -0.000000000  5.982292857    -0.001321627  0.000000000  0.166840157
     6.461665504  0.000000000  0.051186173     0.154462759 -0.000000000  0.037379621
     0.000000000  8.263175458  0.000000000    -0.000000000  0.121018851  0.000000000
  length of vectors
     6.154970761  6.461868237  8.263175458     0.166845392  0.158921301  0.121018851

VASP's OUTCAR for SiSe2 (Ibam), relaxed in r2SCAN+D3(BJ)
  FREE ENERGIE OF THE ION-ELECTRON SYSTEM (eV)
  ---------------------------------------------------
  free  energy   TOTEN  =       -78.64417015 eV
  energy  without entropy=      -78.64417015  energy(sigma->0) =      -78.64417015
 Edisp (eV)   -0.77719
  in kB       0.06153     0.01150     0.15734    -0.00000     0.00000     0.00000
  external pressure =        0.08 kB  Pullay stress =        0.00 kB
 VOLUME and BASIS-vectors are now :
 -----------------------------------------------------------------------------
  energy-cutoff  :      600.00
  volume of cell :      168.03
      direct lattice vectors                 reciprocal lattice vectors
    -0.000000000 -0.000000000  5.837010613    -0.000000000 -0.103376956  0.171320573
     5.951663673 -0.000000000 -0.000000000     0.168020247  0.103376956  0.000000000
    -2.975831837  4.836667863  2.918505306     0.000000000  0.206753912  0.000000000
  length of vectors
     5.837010613  5.951663673  6.384873089     0.200093812  0.197275438  0.206753912

VASP's OUTCAR for SiSe2 (Ibam), relaxed in r2SCAN+D4
  FREE ENERGIE OF THE ION-ELECTRON SYSTEM (eV)
  ---------------------------------------------------
  free  energy   TOTEN  =       -78.52733164 eV
  energy  without entropy=      -78.52733164  energy(sigma->0) =      -78.52733164
  Edisp (eV):   -0.64884
  in kB      -0.06652    -0.08169     0.14142     0.00000     0.00000     0.00000
  external pressure =       -0.00 kB  Pullay stress =        0.00 kB
 VOLUME and BASIS-vectors are now :
 -----------------------------------------------------------------------------
  energy-cutoff  :      600.00
  volume of cell :      170.67
      direct lattice vectors                 reciprocal lattice vectors
    -0.000000000 -0.000000000  5.844839919    -0.000000000 -0.102684167  0.171091084
     5.996801840 -0.000000000 -0.000000000     0.166755552  0.102684167  0.000000000
    -2.998400920  4.869299860  2.922419960     0.000000000  0.205368334  0.000000000
  length of vectors
     5.844839919  5.996801840  6.421917753     0.199539964  0.195835268  0.205368334

VASP's OUTCAR for SiSe2 (Ibam), relaxed in r2SCAN+rVV10
  FREE ENERGIE OF THE ION-ELECTRON SYSTEM (eV)
  ---------------------------------------------------
  free  energy   TOTEN  =       -76.99293037 eV
  energy  without entropy=      -76.99293037  energy(sigma->0) =      -76.99293037
  in kB      -0.69191    -0.37904     0.04043     0.00000     0.00000     0.00000
  external pressure =       -0.34 kB  Pullay stress =        0.00 kB
 VOLUME and BASIS-vectors are now :
 -----------------------------------------------------------------------------
  energy-cutoff  :      600.00
  volume of cell :      168.27
      direct lattice vectors                 reciprocal lattice vectors
    -0.000000000 -0.000000000  5.845844375     0.000000000 -0.103855488  0.171061687
     5.978908078  0.000000000 -0.000000000     0.167254620  0.103855488  0.000000000
    -2.989454039  4.814382055  2.922922187    -0.000000000  0.207710977  0.000000000
  length of vectors
     5.845844375  5.978908078  6.376408404     0.200120122  0.196875774  0.207710977
